# Powder patterns and thermal motion: NaZn6Cu6Ag5I24, polymorph S894

DFT here is VASP in r²SCAN+rVV10.

The nominal charges in NaZn6Cu6Ag5I24 are Na +1, Zn +2, Cu +1, Ag +1 and I -1.

Conventional cell of polymorph S894 at 300 K, from DFT's static cell and the learned potential's expansion by zero-point and thermal motion together
| Space group | a (Å) | b | c | α (°) | β | γ |
| --- | --- | --- | --- | --- | --- | --- |
| P1 | 8.857 | 13.442 | 13.987 | 65.9 | 72.0 | 71.5 |

Its highest X-ray peaks from 2θ = 3.1° to 70°, simulated for a wavelength of 1.5406 Å and lines 0.12° wide, each given by the reflection that adds the most at its top, and how far the learned potential's own cell would shift that
| h k l | d (Å) | 2θ (°) | Peak's height (highest = 100) | Shift in 2θ (°) |
| --- | --- | --- | --- | --- |
| 0 1 −3 | 3.568 | 24.94 | 100 | 0.04 |
| 2 3 1 | 3.541 | 25.13 | 63 | 0.16 |
| 0 2 6 | 2.217 | 40.66 | 38 | 0.13 |
| 2 −2 4 | 2.170 | 41.58 | 31 | 0.08 |
| 2 4 −2 | 2.162 | 41.74 | 22 | 0.14 |
| 2 6 4 | 2.149 | 42.01 | 21 | 0.15 |

Mean square displacements in S894 at 300 K, in the learned potential (Å²)
| Na | Cu | Zn | Ag | I |
| --- | --- | --- | --- | --- |
| 0.0588 | 0.0379 | 0.0247 | 0.0392 | 0.0259 |

Limits and warnings
Texture, absorption, anomalous scattering and diffuse scattering are left out.
With the force constants interpolated between the supercell's own wave vectors, S894 has imaginary modes down to 0.14i THz, which are left out of any sum that meets them. At q = (−1/24, 1/12, 1/12) in the conventional cell's reciprocal axes, interpolation gives 0.14i THz, and a supercell that holds that wave vector gives 0.12 THz. So that mode is an artefact of the interpolation.
In S894 49% of the rms force at 600 K isn't harmonic, so its values at that temperature and above are rough.
For Cu in S894 50% of the rms force isn't harmonic at 300 K, so that element's motion is rough from there.
No separate long-range electric term is added to the phonons, so the splitting of longitudinal from transverse optical modes is missing at Γ and rough near it.
